# Thermoelectric transport: BaEuZnBr6, polymorph S326

The nominal charges in BaEuZnBr6 are Ba +2, Eu +2, Zn +2 and Br -1.

Conditions
Spin–orbit coupling is left out, though it's strong in the open f shell of Eu. So the moments are of spin alone, and wherever f states carry the current these values may be off by far more than their error bars.

Seebeck coefficient from the bands alone at 300 K, by net doping, for S326 with a gap of 2.79 eV, in μV/K (VASP, r²SCAN+U without spin–orbit coupling; BoltzTraP2; ± is the largest change with a tenth of the k-points left out)
| State | Carriers | 10¹⁸ per cm³ | 10¹⁹ | 10²⁰ | 10¹⁹, with the rate following the density of states |
| --- | --- | --- | --- | --- | --- |
| S326 | electrons | −432 | −240 ± 1 | −87 | −182 |

Flat bands
The holes of S326 have a mass over 30, so a band's Seebeck coefficient doesn't apply to them.

Spins
U − J is 5.3 eV on Eu f, as fixed by matching HSE06's gap in this compound. The moments were started opposed, as in the lowest of the calculated orders, and the cell ended with 0.0 μB. That state is kept at every temperature.

No power factor or zT
Neither is given for holes and electrons, since their scattering wasn't calculated.

Sums over the bands, for formal values that aren't tabulated above
These sums stopped too short a way from the chemical potential, and so left out some carriers at light dopings. With them, the worst values change as follows, in μV/K, and their neighbours by less: +1072 (holes, 900 K, 10¹⁷ per cm³, with the rate following the density of states) becomes +925.
